# A shear to the peak of the stress for S13: Ba4Ti3Si3

Its self-consistent runs, the preliminary ones and those for corrections included. Energies and band edges depend on the cutoff and k-points, and different programs and functionals share no zero
| Program | Functional | Cutoff (eV) | Cell | Å³/atom | k-points | Energy (eV) | Pressure (GPa) | Largest force (eV/Å) |
| --- | --- | --- | --- | --- | --- | --- | --- | --- |
| Our DFT code | r2scan+rvv10 | 500 | Ba24Ti18Si18 | 31.385 | 16 | −199676.89869 | −0.000 | 0.0028 |
| Our DFT code | r2scan+rvv10 | 500 | Ba24Ti18Si18 | 31.385 | 16 | −199676.89924 | −0.000 | 0.0031 |
| Our DFT code | r2scan+rvv10 | 500 | Ba24Ti18Si18 | 31.385 | 31 | −199676.90119 | −0.001 | 0.0065 |
| Our DFT code | r2scan+rvv10 | 500 | Ba24Ti18Si18 | 31.385 | 22 | −199676.89810 | −0.003 | 0.0014 |
| Our DFT code | r2scan+rvv10 | 500 | Ba24Ti18Si18 | 31.699 | 22 | −199676.85255 | −0.359 | 0.0006 |
| Our DFT code | r2scan+rvv10 | 500 | Ba24Ti18Si18 | 31.699 | 22 | −199676.85382 | −0.365 | 0.0009 |
| Our DFT code | r2scan+rvv10 | 500 | Ba24Ti18Si18 | 31.699 | 22 | −199676.87680 | −0.147 | 0.0010 |
| Our DFT code | r2scan+rvv10 | 500 | Ba24Ti18Si18 | 31.385 | 22 | −199676.88439 | −0.007 | 0.0010 |
| Our DFT code | r2scan+rvv10 | 500 | Ba24Ti18Si18 | 31.385 | 22 | −199676.89672 | −0.004 | 0.0018 |
| Our DFT code | r2scan+rvv10 | 500 | Ba24Ti18Si18 | 31.374 | 22 | −199676.89818 | −0.001 | 0.0027 |
| Our DFT code | r2scan+rvv10 | 500 | Ba24Ti18Si18 | 31.342 | 22 | −199676.85604 | −0.003 | 0.0009 |
| Our DFT code | r2scan+rvv10 | 500 | Ba24Ti18Si18 | 31.347 | 22 | −199676.85626 | −0.000 | 0.0010 |
| Our DFT code | r2scan+rvv10 | 500 | Ba24Ti18Si18 | 31.310 | 22 | −199676.78778 | 0.070 | 0.0004 |
| Our DFT code | r2scan+rvv10 | 500 | Ba24Ti18Si18 | 31.496 | 22 | −199676.80203 | −0.015 | 0.0006 |
| Our DFT code | r2scan+rvv10 | 500 | Ba24Ti18Si18 | 31.470 | 22 | −199676.80235 | −0.000 | 0.0007 |
